# The insertion of one atom for F3-1: MnVFeCl8

Its self-consistent runs, the preliminary ones and those for corrections included. Energies and band edges depend on the program, functional, cutoff and k-points
| Program | Functional | Cutoff (eV) | Cell | Å³/atom | k-points | Energy (eV) | Pressure (GPa) | Largest force (eV/Å) |
| --- | --- | --- | --- | --- | --- | --- | --- | --- |
| VASP | r2scan+rvv10 (spin) | 600 | Mn2Fe2V2Cl16Na1 | 22.717 | 7 | −224.68330 | 0.079 | 0.6307 |
| VASP | r2scan+rvv10 (spin) | 600 | Mn2Fe2V2Cl16Na1 | 22.717 | 7 | −224.68314 | 0.097 | 0.6306 |
| VASP | r2scan+rvv10 (spin) | 600 | Mn2Fe2V2Cl16Na1 | 22.798 | 7 | −224.89259 | 0.009 | 0.0151 |
| VASP | r2scan+rvv10 (spin) | 600 | Mn2Fe2V2Cl16Na1 | 22.560 | 7 | −224.64471 | 0.060 | 0.7805 |
| VASP | r2scan+rvv10 (spin) | 600 | Mn2Fe2V2Cl16Na1 | 22.560 | 7 | −224.64474 | 0.074 | 0.7797 |
| VASP | r2scan+rvv10 (spin) | 600 | Mn2Fe2V2Cl16Na1 | 22.549 | 7 | −224.78238 | 0.011 | 0.0244 |
| VASP | r2scan+rvv10 (spin) | 600 | Mn2Fe2V2Cl16Na1 | 22.809 | 7 | −224.89273 | 0.000 | 0.0090 |
| VASP | r2scan+rvv10 (spin) | 600 | Mn2Fe2V2Cl16Na1 | 22.809 | 14 | −224.89286 | 0.114 | 0.0100 |
| VASP | r2scan+rvv10 (spin) | 600 | Mn2Fe2V2Cl16 | 22.782 | 7 | −218.30619 | 0.029 | 0.0088 |
| VASP | r2scan+rvv10 (spin) | 600 | Mn2Fe2V2Cl16 | 22.782 | 14 | −218.30701 | 0.148 | 0.0077 |
| VASP | r2scan+rvv10 (spin) | 600 | Mn2Fe2V2Cl16 | 22.737 | 7 | −218.30597 | 0.033 | 0.0361 |
| VASP | r2scan+rvv10 (spin) | 600 | Mn2Fe2V2Cl16 | 22.737 | 14 | −218.30648 | 0.194 | 0.0319 |
| VASP | r2scan+rvv10 (spin) | 600 | Mn2Fe2V2Cl16Na1 | 22.809 | 14 | −224.89285 | 0.093 | 0.0120 |
